# Phonons of MoF3 in DFT: HfMo3F22

Calculated with VASP (r²SCAN+rVV10) and phonopy.

## The displacements

| Run | Atom | Displacement (Å) | Energy above the undisplaced cell (meV) | Restoring force over displacement (eV/Å²) | Electronic steps |
| --- | --- | --- | --- | --- | --- |
| 1 | Mo 1 | −0.0089 −0.0051 −0.0171 | 11.24 | 27.047 | 21 |
| 2 | F 17 | −0.0100 0.0173 0.0000 | 7.89 | 9.783 | 21 |
| 3 | F 17 | −0.0089 −0.0051 −0.0171 | 8.07 | 11.794 | 21 |
| 4 | F 17 | 0.0100 −0.0173 0.0000 | 7.75 | 10.368 | 21 |
| 5 | F 17 | 0.0089 0.0051 0.0171 | 8.16 | 11.193 | 21 |
| 6 | Mo 1 | 0.0089 0.0051 0.0171 | 11.24 | 27.047 | 21 |

## The run that the report quotes

```
DAV:  15    -0.727745881025E+03   -0.11520E-03   -0.49028E-04 17528   0.988E-02    0.101E-01
DAV:  16    -0.727745701695E+03    0.17933E-03   -0.90629E-04 17368   0.132E-01    0.579E-02
DAV:  17    -0.727745662067E+03    0.39627E-04   -0.60612E-05 17872   0.393E-02    0.443E-02
DAV:  18    -0.727745678864E+03   -0.16797E-04   -0.18690E-05 14768   0.171E-02    0.216E-02
DAV:  19    -0.727745695032E+03   -0.16168E-04   -0.13690E-06  7416   0.665E-03    0.581E-03
DAV:  20    -0.727745706960E+03   -0.11927E-04   -0.12262E-06  7104   0.532E-03    0.269E-03
DAV:  21    -0.727745706887E+03    0.72665E-07   -0.67720E-07  6792   0.553E-03
   1 F= -.72774571E+03 E0= -.72774571E+03  d E =-.257689E-24  mag=    48.0000
```

```
  FREE ENERGIE OF THE ION-ELECTRON SYSTEM (eV)
  ---------------------------------------------------
  free  energy   TOTEN  =      -727.74570689 eV

  energy  without entropy=     -727.74570689  energy(sigma->0) =     -727.74570689
 POSITION                                       TOTAL-FORCE (eV/Angst)
 -----------------------------------------------------------------------------------
     -3.37606      5.78333     -8.47133        -0.003672     -0.008500      0.001525
     -8.41237      5.78333     -8.47133         0.030585     -0.053943      0.061470
     -5.89421     10.14489     -8.47133        -0.007160     -0.011342      0.000431
     -5.89422      1.42176     -8.47133         0.003081     -0.012546      0.006575
     -0.85791      7.23718     -3.63057        -0.004511     -0.007197     -0.002605
     -5.89422      7.23718     -3.63057        -0.010685     -0.006318     -0.009023
     -3.37606     11.59875     -3.63057        -0.003659     -0.004298     -0.005198
     -3.37606      2.87562     -3.63057        -0.010967     -0.005071     -0.007761
     -0.85791      4.39366     -8.47133        -0.015970      0.007901      0.003961
     -5.89422      4.39366     -8.47133        -0.009784      0.017393      0.032612
     -3.37606      8.75523     -8.47133        -0.010855      0.001425      0.005060
     -3.37606      0.03210     -8.47133        -0.005258      0.009224      0.001050
      1.66024      5.84752     -3.63057         0.003646      0.008871     -0.009663
     -3.37606      5.84752     -3.63057        -0.004960      0.007459     -0.002964
     -0.85791     10.20908     -3.63057        -0.000782      0.011076     -0.006634
     -0.85791      1.48595     -3.63057        -0.003747      0.008246     -0.003772
     -1.71583      5.81542     -6.05095        -0.009333      0.000226      0.002163
     -6.75213      5.81542     -6.05095         0.079699      0.095460      0.096094
     -4.23398     10.17699     -6.05095        -0.009832     -0.000098      0.005308
     -4.23398      1.45386     -6.05095        -0.010327      0.005614      0.005375
      0.80232      7.26928     -1.21019        -0.008692     -0.001467     -0.001416
     -4.23398      7.26928     -1.21019        -0.013995     -0.004619     -0.008786
     -1.71583     11.63084     -1.21019        -0.009335     -0.000657     -0.000986
     -1.71583      2.90771     -1.21019        -0.007052     -0.011691     -0.010016
     -4.17839     13.05260     -6.05095         0.000276      0.001499      0.033146
     -4.17839      4.32947     -6.05095        -0.006389     -0.007414      0.005248
     -1.66024      8.69104     -6.05095         0.004358     -0.006206      0.002353
     -6.69654      8.69104     -6.05095        -0.001215     -0.014007      0.006347
     -1.66024     14.50646     -1.21019         0.004690     -0.007946     -0.001689
     -1.66024      5.78333     -1.21019         0.013237     -0.006508     -0.008351
      0.85792     10.14489     -1.21019         0.005907     -0.007064     -0.002537
     -4.17839     10.14489     -1.21019         0.008846     -0.004334     -0.005351
     -1.66024     11.66294     -6.05095         0.041981     -0.042836      0.065674
     -1.66024      2.93981     -6.05095         0.005445      0.007340      0.003115
      0.85792      7.30137     -6.05095         0.012253      0.003304      0.008196
     -4.17839      7.30137     -6.05095         0.001970      0.004488      0.002045
      0.85792     13.11679     -1.21019        -0.001545      0.009559     -0.007410
      0.85791      4.39366     -1.21019         0.004664      0.008657     -0.000981
      3.37607      8.75523     -1.21019        -0.001881      0.010678     -0.006201
     -1.66024      8.75523     -1.21019         0.005447      0.011527     -0.003597
     -3.32047     11.63084     -8.47133         0.091268      0.081705      0.084883
     -3.32047      2.90771     -8.47133         0.009360      0.000802      0.000803
     -0.80232      7.26928     -8.47133         0.008325      0.006213      0.004021
     -5.83862      7.26928     -8.47133         0.008817      0.000543      0.004044
     -0.80232     13.08470     -3.63057         0.004573     -0.003929     -0.010175
     -0.80232      4.36157     -3.63057         0.009962     -0.000844     -0.002722
      1.71583      8.72313     -3.63057         0.011561     -0.011068     -0.011338
     -3.32047      8.72313     -3.63057         0.009326     -0.000078     -0.002338
     -7.54553      4.36672     -7.24400        -0.235785     -0.136359     -0.467427
     -2.51815      4.36157     -7.26114         0.014096      0.001144     -0.015952
     -5.03630      0.00000     -7.26114        -0.005405     -0.002350     -0.018737
     -5.03630      8.72313     -7.26114         0.011125      0.012628     -0.015343
     -5.03630      5.81542     -2.42038         0.011942      0.005001      0.024474
      0.00000      5.81542     -2.42038        -0.012669     -0.000349      0.014971
     -2.51815      1.45386     -2.42038         0.006331      0.003646      0.015951
     -2.51815     10.17699     -2.42038        -0.003643     -0.007182      0.015443
      0.00000      0.00000      0.00000         0.031037     -0.015409      0.026552
      0.00000      8.72313      0.00000        -0.008192     -0.007694      0.003753
     -2.51815      4.36157      0.00000        -0.021688      0.045429      0.035402
      2.51815      4.36157      0.00000         0.002007     -0.000087      0.002568
     -2.51815     -1.45385     -4.84076        -0.021733      0.045794      0.035695
     -2.51815      7.26928     -4.84076         0.002066     -0.000082      0.002573
     -5.03630      2.90771     -4.84076         0.031024     -0.016093      0.026531
      0.00000      2.90771     -4.84076        -0.008185     -0.007270      0.003561
 -----------------------------------------------------------------------------------
    total drift:                                0.000216      0.000274     -0.000415
```

## Frequencies at the wave vectors that the supercell holds, in THz

(0.500, 0.000, 0.000): 2.27 2.30 2.95 3.07 3.41 4.55 4.66 5.20 5.39 5.95 6.98 7.36 8.26 8.37 9.34 11.65 12.12 13.23 14.18 14.25 14.33 15.42 17.06 17.42

(0.000, 0.000, 0.500): 3.11 3.11 3.11 3.11 4.16 4.16 5.28 5.28 5.28 5.28 6.00 6.00 10.42 10.42 10.42 10.42 10.65 10.65 14.97 14.97 14.97 14.97 18.15 18.15

(0.500, 0.000, 0.500): 3.14 3.14 3.32 3.32 3.82 3.82 4.59 4.59 5.73 5.73 6.52 6.52 9.96 9.96 10.33 10.33 11.28 11.28 14.95 14.95 15.02 15.02 17.73 17.73

Further known sources of error: the phonons' missing dipole–dipole term.
